# A pull to the peak of the stress for S12: Ba4Ti3Si3

Its self-consistent runs, the preliminary ones and those for corrections included. Energies and band edges depend on the cutoff and k-points, and different programs and functionals share no zero
| Program | Functional | Cutoff (eV) | Cell | Å³/atom | k-points | Energy (eV) | Pressure (GPa) | Largest force (eV/Å) |
| --- | --- | --- | --- | --- | --- | --- | --- | --- |
| Our DFT code | r2scan+rvv10 | 500 | Ba24Ti18Si18 | 32.209 | 11 | −199677.46894 | 0.000 | 0.0024 |
| Our DFT code | r2scan+rvv10 | 500 | Ba24Ti18Si18 | 32.209 | 30 | −199677.46800 | −0.000 | 0.0058 |
| Our DFT code | r2scan+rvv10 | 500 | Ba24Ti18Si18 | 32.349 | 19 | −199677.43806 | −0.019 | 0.0013 |
| Our DFT code | r2scan+rvv10 | 500 | Ba24Ti18Si18 | 32.673 | 19 | −199677.41419 | −0.389 | 0.0007 |
| Our DFT code | r2scan+rvv10 | 500 | Ba24Ti18Si18 | 32.673 | 19 | −199677.41117 | −0.381 | 0.0012 |
| Our DFT code | r2scan+rvv10 | 500 | Ba24Ti18Si18 | 32.347 | 19 | −199677.40788 | −0.017 | 0.0013 |
| Our DFT code | r2scan+rvv10 | 500 | Ba24Ti18Si18 | 32.347 | 19 | −199677.43661 | −0.055 | 0.0014 |
| Our DFT code | r2scan+rvv10 | 500 | Ba24Ti18Si18 | 32.347 | 19 | −199677.43277 | −0.040 | 0.0015 |
| Our DFT code | r2scan+rvv10 | 500 | Ba24Ti18Si18 | 32.421 | 19 | −199677.44257 | −0.120 | 0.0020 |
| Our DFT code | r2scan+rvv10 | 500 | Ba24Ti18Si18 | 33.045 | 19 | −199677.13611 | −0.436 | 0.0013 |
| Our DFT code | r2scan+rvv10 | 500 | Ba24Ti18Si18 | 33.044 | 19 | −199677.13643 | −0.440 | 0.0006 |
| Our DFT code | r2scan+rvv10 | 500 | Ba24Ti18Si18 | 33.839 | 19 | −199676.27693 | −0.749 | 0.0010 |
| Our DFT code | r2scan+rvv10 | 500 | Ba24Ti18Si18 | 33.832 | 19 | −199676.28023 | −0.756 | 0.0018 |
| Our DFT code | r2scan+rvv10 | 500 | Ba24Ti18Si18 | 34.576 | 19 | −199675.12950 | −0.894 | 0.0011 |
| Our DFT code | r2scan+rvv10 | 500 | Ba24Ti18Si18 | 34.498 | 19 | −199675.62217 | −1.030 | 0.0014 |
| Our DFT code | r2scan+rvv10 | 500 | Ba24Ti18Si18 | 34.236 | 19 | −199676.12894 | −1.038 | 0.0006 |
| Our DFT code | r2scan+rvv10 | 500 | Ba24Ti18Si18 | 33.684 | 19 | −199676.61328 | −0.805 | 0.0008 |
| Our DFT code | r2scan+rvv10 | 500 | Ba24Ti18Si18 | 33.078 | 19 | −199676.82059 | −0.442 | 0.0011 |
| Our DFT code | r2scan+rvv10 | 500 | Ba24Ti18Si18 | 33.143 | 19 | −199676.81920 | −0.491 | 0.0008 |
| Our DFT code | r2scan+rvv10 | 500 | Ba24Ti18Si18 | 33.444 | 19 | −199676.76114 | −0.616 | 0.0008 |
| Our DFT code | r2scan+rvv10 | 500 | Ba24Ti18Si18 | 34.210 | 19 | −199675.72528 | −0.851 | 0.0011 |
| Our DFT code | r2scan+rvv10 | 500 | Ba24Ti18Si18 | 34.177 | 19 | −199675.73324 | −0.838 | 0.0007 |
| Our DFT code | r2scan+rvv10 | 500 | Ba24Ti18Si18 | 34.141 | 19 | −199675.91661 | −0.859 | 0.0009 |
| Our DFT code | r2scan+rvv10 | 500 | Ba24Ti18Si18 | 33.899 | 19 | −199676.33482 | −0.856 | 0.0008 |
| Our DFT code | r2scan+rvv10 | 500 | Ba24Ti18Si18 | 33.418 | 19 | −199676.81709 | −0.673 | 0.0020 |
| Our DFT code | r2scan+rvv10 | 500 | Ba24Ti18Si18 | 32.886 | 19 | −199677.06525 | −0.367 | 0.0013 |
| Our DFT code | r2scan+rvv10 | 500 | Ba24Ti18Si18 | 32.826 | 19 | −199677.07640 | −0.337 | 0.0012 |
| Our DFT code | r2scan+rvv10 | 500 | Ba24Ti18Si18 | 32.836 | 19 | −199677.07657 | −0.348 | 0.0003 |
| Our DFT code | r2scan+rvv10 | 500 | Ba24Ti18Si18 | 33.639 | 19 | −199676.53194 | −0.691 | 0.0013 |
| Our DFT code | r2scan+rvv10 | 500 | Ba24Ti18Si18 | 34.022 | 19 | −199676.00990 | −0.810 | 0.0017 |
| Our DFT code | r2scan+rvv10 | 500 | Ba24Ti18Si18 | 34.004 | 19 | −199676.01261 | −0.803 | 0.0009 |
